# Excerpts of the DFT runs: MnVFeCl8

Calculated with VASP (r²SCAN+rVV10).

The nominal charges in MnVFeCl8 are Mn +2, V +4, Fe +2 and Cl -1.

VASP, the last line of OSZICAR for every state that had DFT:
polymorph F3, state F3-1, 22 atoms: 1 F= -.21830664E+03 E0= -.21830664E+03  d E =-.101031E-09  mag=    24.0000
    E0 / atoms = -218.30664 / 22 = -9.92303 eV
polymorph F2, state F2-1, 22 atoms: 1 F= -.21829865E+03 E0= -.21829865E+03  d E =-.383154E-10  mag=    23.9999
    E0 / atoms = -218.29865 / 22 = -9.92267 eV
polymorph F1, state F1-1, 22 atoms: 1 F= -.21827333E+03 E0= -.21827333E+03  d E =-.482693E-14  mag=    23.9993
    E0 / atoms = -218.27333 / 22 = -9.92151 eV
polymorph F3, state F3-11, 44 atoms: 1 F= -.43654380E+03 E0= -.43654380E+03  d E =-.277708E-08  mag=    47.9604
    E0 / atoms = -436.54380 / 44 = -9.92145 eV
polymorph S32, state S32, 44 atoms: 1 F= -.43654064E+03 E0= -.43654064E+03  d E =-.124350E-09  mag=    48.0022
    E0 / atoms = -436.54064 / 44 = -9.92138 eV
polymorph S30, state S30, 44 atoms: 1 F= -.43653596E+03 E0= -.43653596E+03  d E =-.345199E-07  mag=    48.0001
    E0 / atoms = -436.53596 / 44 = -9.92127 eV
polymorph S71, state S71, 22 atoms: 1 F= -.21825445E+03 E0= -.21825445E+03  d E =-.129352E-15  mag=    23.9993
    E0 / atoms = -218.25445 / 22 = -9.92066 eV
polymorph F2, state F2-13, 44 atoms: 1 F= -.43649396E+03 E0= -.43649396E+03  d E =-.812701E-11  mag=    48.0006
    E0 / atoms = -436.49396 / 44 = -9.92032 eV
polymorph S78, state S78, 44 atoms: 1 F= -.43648509E+03 E0= -.43648509E+03  d E =-.979406E-13  mag=    48.0013
    E0 / atoms = -436.48509 / 44 = -9.92012 eV
polymorph S82, state S82, 44 atoms: 1 F= -.43648133E+03 E0= -.43648133E+03  d E =-.317093E-11  mag=    47.9979
    E0 / atoms = -436.48133 / 44 = -9.92003 eV
polymorph S81, state S79, 44 atoms: 1 F= -.43647764E+03 E0= -.43647764E+03  d E =-.604015E-12  mag=    48.0014
    E0 / atoms = -436.47764 / 44 = -9.91995 eV
polymorph S81, state S81, 44 atoms: 1 F= -.43647721E+03 E0= -.43647721E+03  d E =-.201569E-13  mag=    47.9975
    E0 / atoms = -436.47721 / 44 = -9.91994 eV
polymorph S81, state S112, 22 atoms: 1 F= -.21822960E+03 E0= -.21822960E+03  d E =-.790466E-13  mag=    23.9997
    E0 / atoms = -218.22960 / 22 = -9.91953 eV
polymorph F1, state F1-5, 44 atoms: 1 F= -.43641107E+03 E0= -.43638133E+03  d E =-.594959E-01  mag=    47.1592
    E0 / atoms = -436.38133 / 44 = -9.91776 eV
polymorph F2, state F2-163, 44 atoms: 1 F= -.43633027E+03 E0= -.43629786E+03  d E =-.648269E-01  mag=    46.2432
    E0 / atoms = -436.29786 / 44 = -9.91586 eV
polymorph F1, state F1-53, 44 atoms: 1 F= -.43626330E+03 E0= -.43623218E+03  d E =-.622340E-01  mag=    46.7312
    E0 / atoms = -436.23218 / 44 = -9.91437 eV
polymorph F3, state F3-155, 44 atoms: 1 F= -.43624269E+03 E0= -.43621319E+03  d E =-.590036E-01  mag=    46.6594
    E0 / atoms = -436.21319 / 44 = -9.91394 eV
polymorph S494, state S494, 22 atoms: 1 F= -.21809447E+03 E0= -.21809447E+03  d E =-.107473E-06  mag=    24.0000
    E0 / atoms = -218.09447 / 22 = -9.91338 eV
polymorph F1, state F1-205, 44 atoms: 1 F= -.43620609E+03 E0= -.43615800E+03  d E =-.961846E-01  mag=    46.1514
    E0 / atoms = -436.15800 / 44 = -9.91268 eV
polymorph S384, state S384, 22 atoms: 1 F= -.21806329E+03 E0= -.21806329E+03  d E =-.124484E-11  mag=    23.9998
    E0 / atoms = -218.06329 / 22 = -9.91197 eV
polymorph F3, state F3-305, 44 atoms: 1 F= -.43611773E+03 E0= -.43608632E+03  d E =-.628128E-01  mag=    47.3739
    E0 / atoms = -436.08632 / 44 = -9.91105 eV
polymorph F2, state F2-310, 44 atoms: 1 F= -.43607756E+03 E0= -.43605762E+03  d E =-.398890E-01  mag=    47.6878
    E0 / atoms = -436.05762 / 44 = -9.91040 eV
polymorph F1, state F1-SQS, 44 atoms: 1 F= -.43599546E+03 E0= -.43596041E+03  d E =-.700917E-01  mag=    46.2854
    E0 / atoms = -435.96041 / 44 = -9.90819 eV
The same for the competing phases that are in no reaction up to 1200 K:
MnCl2 (a lone molecule), 3 atoms: 1 F= -.30214095E+02 E0= -.30214095E+02  d E =-.621749E-21  mag=     5.0000
    E0 / atoms = -30.21410 / 3 = -10.07137 eV
FeCl2 (a lone molecule), 3 atoms: 1 F= -.27978073E+02 E0= -.27978073E+02  d E =-.482956E-20  mag=     4.0000
    E0 / atoms = -27.97807 / 3 = -9.32602 eV

VASP's OSZICAR for state F3-11:
       N       E                     dE             d eps       ncg     rms          rms(c)
DAV:   1     0.931728083763E+04    0.93173E+04   -0.16774E+05 14655   0.208E+03
DAV:   2     0.171791113540E+04   -0.75994E+04   -0.72156E+04 17550   0.893E+02
DAV:   3    -0.132324732346E+03   -0.18502E+04   -0.17104E+04 25560   0.641E+02
DAV:   4    -0.509593635498E+03   -0.37727E+03   -0.35174E+03 25200   0.342E+02
DAV:   5    -0.584861072037E+03   -0.75267E+02   -0.73134E+02 25920   0.164E+02
DAV:   6    -0.603060856480E+03   -0.18200E+02   -0.17838E+02 25920   0.845E+01    0.531E+01
DAV:   7    -0.437207116845E+03    0.16585E+03   -0.21506E+02 23595   0.156E+02    0.308E+01
DAV:   8    -0.444423371399E+03   -0.72163E+01   -0.12839E+02 25560   0.788E+01    0.506E+01
DAV:   9    -0.432598104598E+03    0.11825E+02   -0.55947E+01 25305   0.567E+01    0.264E+01
DAV:  10    -0.434006916080E+03   -0.14088E+01   -0.10575E+01 25260   0.340E+01    0.231E+01
DAV:  11    -0.434434523502E+03   -0.42761E+00   -0.27415E+00 25470   0.141E+01    0.218E+01
DAV:  12    -0.434879934915E+03   -0.44541E+00   -0.25756E+00 25395   0.982E+00    0.220E+01
DAV:  13    -0.435616958365E+03   -0.73702E+00   -0.10505E+00 24060   0.148E+01    0.179E+01
DAV:  14    -0.436126478328E+03   -0.50952E+00   -0.76134E+00 24255   0.420E+01    0.395E+01
DAV:  15    -0.435535017332E+03    0.59146E+00   -0.30286E+00 24675   0.108E+01    0.311E+01
DAV:  16    -0.435525640426E+03    0.93769E-02   -0.12033E+00 24915   0.686E+00    0.283E+01
DAV:  17    -0.435597371259E+03   -0.71731E-01   -0.19853E+00 24825   0.627E+00    0.275E+01
DAV:  18    -0.435504624647E+03    0.92747E-01   -0.41379E-01 24735   0.608E+00    0.250E+01
DAV:  19    -0.435697566123E+03   -0.19294E+00   -0.38128E+00 23565   0.142E+01    0.255E+01
DAV:  20    -0.435431618062E+03    0.26595E+00   -0.14122E+00 24150   0.116E+01    0.858E+00
DAV:  21    -0.435992157847E+03   -0.56054E+00   -0.47179E-01 24690   0.893E+00    0.647E+00
DAV:  22    -0.436504075642E+03   -0.51192E+00   -0.56175E-01 25725   0.115E+01    0.124E+01
DAV:  23    -0.436409091026E+03    0.94985E-01   -0.19297E-01 25140   0.327E+00    0.748E+00
DAV:  24    -0.436462975446E+03   -0.53884E-01   -0.14976E-01 25035   0.552E+00    0.104E+01
DAV:  25    -0.436372915159E+03    0.90060E-01   -0.17761E-01 25215   0.435E+00    0.275E+00
DAV:  26    -0.436423540856E+03   -0.50626E-01   -0.24279E-01 24420   0.627E+00    0.372E+00
DAV:  27    -0.436436395225E+03   -0.12854E-01   -0.42349E-02 25815   0.222E+00    0.409E+00
DAV:  28    -0.436426364756E+03    0.10030E-01   -0.11734E-02 25860   0.175E+00    0.322E+00
DAV:  29    -0.436422999222E+03    0.33655E-02   -0.56337E-02 25140   0.496E+00    0.253E+00
DAV:  30    -0.436484765980E+03   -0.61767E-01   -0.62905E-02 25620   0.280E+00    0.263E+00
DAV:  31    -0.436512414551E+03   -0.27649E-01   -0.21833E-02 25500   0.268E+00    0.207E+00
DAV:  32    -0.436527654675E+03   -0.15240E-01   -0.15006E-02 25845   0.179E+00    0.170E+00
DAV:  33    -0.436538690370E+03   -0.11036E-01   -0.21248E-02 25095   0.306E+00    0.106E+00
DAV:  34    -0.436539304396E+03   -0.61403E-03   -0.18820E-02 25905   0.158E+00    0.875E-01
DAV:  35    -0.436541020162E+03   -0.17158E-02   -0.35130E-03 25920   0.473E-01    0.828E-01
DAV:  36    -0.436541217445E+03   -0.19728E-03   -0.10552E-03 25920   0.278E-01    0.788E-01
DAV:  37    -0.436540625307E+03    0.59214E-03   -0.29296E-03 24855   0.621E-01    0.683E-01
DAV:  38    -0.436539633625E+03    0.99168E-03   -0.28102E-03 25740   0.578E-01    0.620E-01
DAV:  39    -0.436540972750E+03   -0.13391E-02   -0.19483E-03 25740   0.440E-01    0.597E-01
DAV:  40    -0.436541475817E+03   -0.50307E-03   -0.71580E-03 25455   0.776E-01    0.538E-01
DAV:  41    -0.436542517718E+03   -0.10419E-02   -0.13163E-02 25485   0.956E-01    0.483E-01
DAV:  42    -0.436543112574E+03   -0.59486E-03   -0.14146E-02 25680   0.980E-01    0.408E-01
DAV:  43    -0.436543806956E+03   -0.69438E-03   -0.92727E-03 25815   0.853E-01    0.343E-01
DAV:  44    -0.436544326131E+03   -0.51918E-03   -0.39059E-03 25920   0.539E-01    0.314E-01
DAV:  45    -0.436544302245E+03    0.23886E-04   -0.58750E-04 25905   0.292E-01    0.282E-01
DAV:  46    -0.436543865595E+03    0.43665E-03   -0.43989E-04 22200   0.428E-01    0.230E-01
DAV:  47    -0.436543692269E+03    0.17333E-03   -0.13972E-03 25050   0.590E-01    0.183E-01
DAV:  48    -0.436543787800E+03   -0.95530E-04   -0.63674E-04 25215   0.167E-01    0.174E-01
DAV:  49    -0.436543799377E+03   -0.11577E-04   -0.59551E-05 15225   0.494E-02
   1 F= -.43654380E+03 E0= -.43654380E+03  d E =-.277708E-08  mag=    47.9604

VASP's OUTCAR for state F3-11, positions and forces, with the atoms in the order Cl Cl Cl Cl Cl Cl Cl Cl Cl Cl Cl Cl Cl Cl Cl Cl Cl Cl Cl Cl Cl Cl Cl Cl Cl Cl Cl Cl Cl Cl Cl Cl V V V V Mn Mn Mn Mn Fe Fe Fe Fe:
 POSITION                                       TOTAL-FORCE (eV/Angst)
 -----------------------------------------------------------------------------------
      2.32326      8.51463      8.79739         0.008088      0.000778     -0.012467
      2.03533     -0.63832     11.33260         0.004795      0.017759      0.007001
      0.57236      9.69610      2.11253         0.006438      0.021807      0.003393
      4.02005      8.78981      2.93097        -0.001633     -0.010344      0.005700
      0.50665      6.19265      7.05635         0.003120     -0.008132     -0.001403
      3.47562      0.96326      3.84577        -0.008880     -0.002563     -0.002877
     -0.83371      8.11747      9.59224        -0.015630      0.001707     -0.007985
     -1.35337      0.28881     10.50551         0.001837     -0.013051      0.007541
      1.52375      9.10911      5.58590         0.004348      0.013858      0.009139
      1.12210     -0.07921      7.80004         0.001975     -0.000155     -0.008358
      2.57282      1.50992      0.52721        -0.004911     -0.011320      0.013927
      2.16043      6.46229      1.33062         0.018258      0.010705     -0.004807
      0.33215      0.53078      4.64349         0.006490      0.010851     -0.020704
      2.17254      2.88552      6.40957         0.012110      0.003625     -0.001501
      0.03594      7.55527     12.94088        -0.007341     -0.016193      0.009845
      0.43963      2.61369     12.10611         0.007391      0.006557      0.017348
     -0.54527      3.03021      8.79040        -0.003730      0.003692     -0.015929
     -1.92460      4.85976     11.33613         0.010777      0.022112      0.013947
      4.51686      4.20253      2.09853         0.001312      0.007299      0.006486
      1.16539      3.30365      2.96073        -0.002320     -0.010253     -0.001400
      4.41067      0.67441      7.03039        -0.001885     -0.010716      0.002236
     -0.48869      6.43813      3.86364        -0.005533     -0.000362     -0.009455
      3.11520      2.60668      9.59165        -0.006389     -0.004009     -0.021425
      1.48844      5.77178     10.51228        -0.008980     -0.025132      0.016722
     -1.31210      3.64347      5.62121        -0.018067     -0.020542      0.014811
      3.98064      5.43142      7.82644         0.004412     -0.007688     -0.008926
      5.42515      6.98444      0.52183        -0.011830     -0.005364      0.001295
      6.13173      0.96410      1.33440         0.007645     -0.000317     -0.001666
      3.17289      6.04376      4.62778         0.005786      0.001721     -0.010096
     -1.80025      8.37045      6.40582        -0.001309      0.014085      0.006982
     -2.82447      2.06454     12.93426         0.000913     -0.003854      0.013084
     -3.50484      8.11185     12.10563         0.009166     -0.003047      0.015069
      1.41916      0.98891      2.61803        -0.003748     -0.012433      0.009395
      2.38435      0.51714      5.90278         0.005950     -0.020261      0.021148
      4.25912      6.47164      2.60481        -0.006772     -0.001522      0.013242
      4.21595      3.05229      7.49277        -0.000076      0.021925     -0.033165
      0.21806      5.08735     12.49199         0.000275      0.009318     -0.011946
      2.36076      3.99271      0.95001         0.002876     -0.004414     -0.011262
     -2.61860     -0.40194     12.48259        -0.008189     -0.003077     -0.008626
      5.23905      9.47315      0.93770         0.000872      0.005278     -0.005736
      1.17368      8.07283     10.79882         0.004224      0.009878      0.013073
      0.30767      8.52436      7.49720        -0.007504      0.019114     -0.024898
     -1.66661      2.59197     10.80437         0.002046     -0.007691      0.001551
     -1.57602      6.04745      5.91890        -0.006381      0.000372      0.001696
 -----------------------------------------------------------------------------------
    total drift:                                0.005688      0.011928     -0.010328
